# Phonons of S1 in DFT: Cr2SnCl10

Calculated with VASP (r²SCAN+rVV10) and phonopy.

## The displacements

| Run | Atom | Displacement (Å) | Energy above the undisplaced cell (meV) | Restoring force over displacement (eV/Å²) | Electronic steps |
| --- | --- | --- | --- | --- | --- |
| 1 | Cl 1 | 0.0200 −0.0000 −0.0000 | 1.15 | 5.850 | 29 |
| 2 | Cl 1 | 0.0100 0.0173 −0.0000 | 0.29 | 1.469 | 28 |
| 3 | Cl 1 | −0.0065 0.0000 0.0189 | 0.41 | 2.840 | 28 |
| 4 | Cl 3 | 0.0200 −0.0000 −0.0000 | 1.01 | 5.589 | 31 |
| 5 | Cl 3 | 0.0100 0.0173 −0.0000 | 0.26 | 1.469 | 28 |
| 6 | Cl 3 | −0.0065 0.0000 0.0189 | 1.74 | 8.697 | 28 |
| 7 | Cl 5 | 0.0200 −0.0000 −0.0000 | 1.14 | 5.528 | 26 |
| 8 | Cl 5 | 0.0100 0.0173 −0.0000 | 0.30 | 1.448 | 27 |
| 9 | Cl 5 | −0.0065 0.0000 0.0189 | 1.81 | 9.081 | 30 |
| 10 | Cl 7 | 0.0200 −0.0000 −0.0000 | 1.04 | 5.631 | 28 |
| 11 | Cl 7 | 0.0100 0.0173 −0.0000 | 1.88 | 9.675 | 28 |
| 12 | Cl 7 | −0.0065 0.0000 0.0189 | 1.71 | 8.604 | 28 |
| 13 | Cl 9 | 0.0200 −0.0000 −0.0000 | 1.50 | 7.467 | 28 |
| 14 | Cl 9 | 0.0100 0.0173 −0.0000 | 1.00 | 4.672 | 27 |
| 15 | Cl 9 | −0.0065 0.0000 0.0189 | 1.42 | 7.771 | 30 |
| 16 | Cl 11 | 0.0200 −0.0000 −0.0000 | 1.10 | 4.780 | 27 |
| 17 | Cl 11 | 0.0100 0.0173 −0.0000 | 1.59 | 7.565 | 27 |
| 18 | Cl 11 | −0.0065 0.0000 0.0189 | 1.06 | 4.930 | 28 |
| 19 | Cl 13 | 0.0200 −0.0000 −0.0000 | 1.52 | 7.534 | 25 |
| 20 | Cl 13 | 0.0100 0.0173 −0.0000 | 1.37 | 7.097 | 29 |
| 21 | Cl 13 | −0.0065 0.0000 0.0189 | 1.44 | 7.798 | 29 |
| 22 | Cl 15 | 0.0200 −0.0000 −0.0000 | 1.46 | 7.209 | 28 |
| 23 | Cl 15 | 0.0100 0.0173 −0.0000 | 1.41 | 7.367 | 27 |
| 24 | Cl 15 | −0.0065 0.0000 0.0189 | 1.64 | 7.942 | 28 |
| 25 | Cl 17 | 0.0200 −0.0000 −0.0000 | 0.80 | 4.796 | 26 |
| 26 | Cl 17 | 0.0100 0.0173 −0.0000 | 1.41 | 7.226 | 27 |
| 27 | Cl 17 | −0.0065 0.0000 0.0189 | 0.94 | 5.069 | 28 |
| 28 | Cl 19 | 0.0200 −0.0000 −0.0000 | 1.40 | 7.225 | 30 |
| 29 | Cl 19 | 0.0100 0.0173 −0.0000 | 0.86 | 4.640 | 30 |
| 30 | Cl 19 | −0.0065 0.0000 0.0189 | 1.76 | 8.194 | 29 |
| 31 | Cl 21 | 0.0200 −0.0000 −0.0000 | 0.81 | 4.795 | 40 |
| 32 | Cl 21 | 0.0100 0.0173 −0.0000 | 1.39 | 7.300 | 28 |
| 33 | Cl 21 | −0.0065 0.0000 0.0189 | 0.93 | 5.066 | 28 |
| 34 | Cl 23 | 0.0200 −0.0000 −0.0000 | 1.44 | 7.140 | 26 |
| 35 | Cl 23 | 0.0100 0.0173 −0.0000 | 0.99 | 4.605 | 26 |
| 36 | Cl 23 | −0.0065 0.0000 0.0189 | 1.64 | 8.023 | 27 |
| 37 | Cl 25 | 0.0200 −0.0000 −0.0000 | 1.08 | 4.739 | 28 |
| 38 | Cl 25 | 0.0100 0.0173 −0.0000 | 1.53 | 7.469 | 37 |
| 39 | Cl 25 | −0.0065 0.0000 0.0189 | 1.07 | 4.951 | 30 |
| 40 | Cl 27 | 0.0200 −0.0000 −0.0000 | 1.46 | 7.421 | 31 |
| 41 | Cl 27 | 0.0100 0.0173 −0.0000 | 1.47 | 7.130 | 29 |
| 42 | Cl 27 | −0.0065 0.0000 0.0189 | 1.49 | 7.696 | 30 |
| 43 | Cl 29 | 0.0200 −0.0000 −0.0000 | 1.40 | 7.245 | 29 |
| 44 | Cl 29 | 0.0100 0.0173 −0.0000 | 1.49 | 7.304 | 28 |
| 45 | Cl 29 | −0.0065 0.0000 0.0189 | 1.76 | 8.227 | 30 |
| 46 | Cl 31 | 0.0200 −0.0000 −0.0000 | 1.44 | 7.379 | 28 |
| 47 | Cl 31 | 0.0100 0.0173 −0.0000 | 0.84 | 4.624 | 30 |
| 48 | Cl 31 | −0.0065 0.0000 0.0189 | 1.49 | 7.675 | 29 |
| 49 | Cl 33 | 0.0200 −0.0000 −0.0000 | 1.16 | 5.889 | 27 |
| 50 | Cl 33 | 0.0100 0.0173 −0.0000 | 1.98 | 9.891 | 28 |
| 51 | Cl 33 | −0.0065 0.0000 0.0189 | 0.36 | 2.899 | 31 |
| 52 | Cl 35 | 0.0200 −0.0000 −0.0000 | 1.13 | 5.696 | 27 |
| 53 | Cl 35 | 0.0100 0.0173 −0.0000 | 0.27 | 1.321 | 28 |
| 54 | Cl 35 | −0.0065 0.0000 0.0189 | 0.81 | 2.933 | 28 |
| 55 | Cl 37 | 0.0200 −0.0000 −0.0000 | 1.16 | 5.491 | 31 |
| 56 | Cl 37 | 0.0100 0.0173 −0.0000 | 1.88 | 9.079 | 37 |
| 57 | Cl 37 | −0.0065 0.0000 0.0189 | 1.79 | 9.125 | 26 |
| 58 | Cl 39 | 0.0200 −0.0000 −0.0000 | 1.12 | 5.756 | 28 |
| 59 | Cl 39 | 0.0100 0.0173 −0.0000 | 1.89 | 9.383 | 30 |
| 60 | Cl 39 | −0.0065 0.0000 0.0189 | 0.77 | 2.969 | 30 |
| 61 | Cr 41 | 0.0200 −0.0000 −0.0000 | 2.97 | 14.758 | 36 |
| 62 | Cr 41 | 0.0100 0.0173 −0.0000 | 3.01 | 14.689 | 28 |
| 63 | Cr 41 | −0.0065 0.0000 0.0189 | 2.70 | 13.755 | 25 |
| 64 | Cr 43 | 0.0200 −0.0000 −0.0000 | 2.99 | 14.663 | 31 |
| 65 | Cr 43 | 0.0100 0.0173 −0.0000 | 2.88 | 14.635 | 27 |
| 66 | Cr 43 | −0.0065 0.0000 0.0189 | 2.64 | 13.673 | 28 |
| 67 | Cr 45 | 0.0200 −0.0000 −0.0000 | 3.02 | 14.843 | 29 |
| 68 | Cr 45 | 0.0100 0.0173 −0.0000 | 3.02 | 14.692 | 28 |
| 69 | Cr 45 | −0.0065 0.0000 0.0189 | 2.67 | 13.770 | 27 |
| 70 | Cr 47 | 0.0200 −0.0000 −0.0000 | 3.02 | 14.865 | 29 |
| 71 | Cr 47 | 0.0100 0.0173 −0.0000 | 2.89 | 14.644 | 33 |
| 72 | Cr 47 | −0.0065 0.0000 0.0189 | 2.68 | 13.797 | 29 |
| 73 | Sn 49 | 0.0200 −0.0000 −0.0000 | 4.17 | 20.245 | 28 |
| 74 | Sn 49 | 0.0100 0.0173 −0.0000 | 3.81 | 19.224 | 31 |
| 75 | Sn 49 | −0.0065 0.0000 0.0189 | 3.96 | 20.150 | 28 |
| 76 | Sn 51 | 0.0200 −0.0000 −0.0000 | 4.09 | 20.239 | 40 |
| 77 | Sn 51 | 0.0100 0.0173 −0.0000 | 3.94 | 19.124 | 24 |
| 78 | Sn 51 | −0.0065 0.0000 0.0189 | 4.00 | 20.171 | 30 |
| 79 | Cl 1 | −0.0200 0.0000 0.0000 | 1.16 | 5.703 | 27 |
| 80 | Cl 1 | −0.0100 −0.0173 0.0000 | 0.29 | 1.383 | 28 |
| 81 | Cl 1 | 0.0065 −0.0000 −0.0189 | 0.74 | 2.949 | 28 |
| 82 | Cl 3 | −0.0200 0.0000 0.0000 | 1.18 | 5.417 | 29 |
| 83 | Cl 3 | −0.0100 −0.0173 0.0000 | 0.30 | 1.421 | 27 |
| 84 | Cl 3 | 0.0065 −0.0000 −0.0189 | 1.82 | 9.129 | 26 |
| 85 | Cl 5 | −0.0200 0.0000 0.0000 | 1.08 | 5.546 | 28 |
| 86 | Cl 5 | −0.0100 −0.0173 0.0000 | 0.28 | 1.476 | 28 |
| 87 | Cl 5 | 0.0065 −0.0000 −0.0189 | 1.73 | 8.621 | 26 |
| 88 | Cl 7 | −0.0200 0.0000 0.0000 | 1.18 | 5.460 | 27 |
| 89 | Cl 7 | −0.0100 −0.0173 0.0000 | 1.88 | 9.115 | 30 |
| 90 | Cl 7 | 0.0065 −0.0000 −0.0189 | 1.81 | 9.039 | 29 |
| 91 | Cl 9 | −0.0200 0.0000 0.0000 | 1.43 | 7.234 | 29 |
| 92 | Cl 9 | −0.0100 −0.0173 0.0000 | 0.88 | 4.685 | 27 |
| 93 | Cl 9 | 0.0065 −0.0000 −0.0189 | 1.78 | 8.169 | 27 |
| 94 | Cl 11 | −0.0200 0.0000 0.0000 | 0.81 | 4.759 | 33 |
| 95 | Cl 11 | −0.0100 −0.0173 0.0000 | 1.37 | 7.286 | 30 |
| 96 | Cl 11 | 0.0065 −0.0000 −0.0189 | 0.94 | 5.056 | 28 |
| 97 | Cl 13 | −0.0200 0.0000 0.0000 | 1.43 | 7.267 | 28 |
| 98 | Cl 13 | −0.0100 −0.0173 0.0000 | 1.52 | 7.321 | 26 |
| 99 | Cl 13 | 0.0065 −0.0000 −0.0189 | 1.77 | 8.221 | 27 |
| 100 | Cl 15 | −0.0200 0.0000 0.0000 | 1.46 | 7.437 | 27 |
| 101 | Cl 15 | −0.0100 −0.0173 0.0000 | 1.50 | 7.134 | 30 |
| 102 | Cl 15 | 0.0065 −0.0000 −0.0189 | 1.51 | 7.693 | 27 |
| 103 | Cl 17 | −0.0200 0.0000 0.0000 | 1.12 | 4.830 | 29 |
| 104 | Cl 17 | −0.0100 −0.0173 0.0000 | 1.55 | 7.508 | 29 |
| 105 | Cl 17 | 0.0065 −0.0000 −0.0189 | 1.07 | 5.043 | 27 |
| 106 | Cl 19 | −0.0200 0.0000 0.0000 | 1.54 | 7.538 | 29 |
| 107 | Cl 19 | −0.0100 −0.0173 0.0000 | 1.03 | 4.801 | 30 |
| 108 | Cl 19 | 0.0065 −0.0000 −0.0189 | 1.44 | 7.884 | 28 |
| 109 | Cl 21 | −0.0200 0.0000 0.0000 | 1.10 | 4.543 | 40 |
| 110 | Cl 21 | −0.0100 −0.0173 0.0000 | 1.59 | 7.629 | 28 |
| 111 | Cl 21 | 0.0065 −0.0000 −0.0189 | 1.09 | 4.970 | 28 |
| 112 | Cl 23 | −0.0200 0.0000 0.0000 | 1.47 | 7.401 | 27 |
| 113 | Cl 23 | −0.0100 −0.0173 0.0000 | 0.86 | 4.668 | 27 |
| 114 | Cl 23 | 0.0065 −0.0000 −0.0189 | 1.49 | 7.728 | 28 |
| 115 | Cl 25 | −0.0200 0.0000 0.0000 | 0.83 | 4.798 | 28 |
| 116 | Cl 25 | −0.0100 −0.0173 0.0000 | 1.41 | 7.221 | 28 |
| 117 | Cl 25 | 0.0065 −0.0000 −0.0189 | 0.93 | 5.075 | 28 |
| 118 | Cl 27 | −0.0200 0.0000 0.0000 | 1.46 | 7.183 | 28 |
| 119 | Cl 27 | −0.0100 −0.0173 0.0000 | 1.43 | 7.379 | 26 |
| 120 | Cl 27 | 0.0065 −0.0000 −0.0189 | 1.65 | 7.911 | 28 |
| 121 | Cl 29 | −0.0200 0.0000 0.0000 | 1.54 | 7.463 | 31 |
| 122 | Cl 29 | −0.0100 −0.0173 0.0000 | 1.39 | 7.068 | 31 |
| 123 | Cl 29 | 0.0065 −0.0000 −0.0189 | 1.46 | 7.799 | 29 |
| 124 | Cl 31 | −0.0200 0.0000 0.0000 | 1.48 | 7.175 | 28 |
| 125 | Cl 31 | −0.0100 −0.0173 0.0000 | 1.01 | 4.649 | 28 |
| 126 | Cl 31 | 0.0065 −0.0000 −0.0189 | 1.65 | 7.990 | 28 |
| 127 | Cl 33 | −0.0200 0.0000 0.0000 | 1.18 | 5.741 | 26 |
| 128 | Cl 33 | −0.0100 −0.0173 0.0000 | 1.89 | 9.401 | 29 |
| 129 | Cl 33 | 0.0065 −0.0000 −0.0189 | 0.80 | 2.937 | 25 |
| 130 | Cl 35 | −0.0200 0.0000 0.0000 | 1.18 | 5.896 | 28 |
| 131 | Cl 35 | −0.0100 −0.0173 0.0000 | 0.28 | 1.471 | 28 |
| 132 | Cl 35 | 0.0065 −0.0000 −0.0189 | 0.36 | 2.869 | 30 |
| 133 | Cl 37 | −0.0200 0.0000 0.0000 | 1.04 | 5.546 | 27 |
| 134 | Cl 37 | −0.0100 −0.0173 0.0000 | 1.85 | 9.638 | 29 |
| 135 | Cl 37 | 0.0065 −0.0000 −0.0189 | 1.75 | 8.640 | 28 |
| 136 | Cl 39 | −0.0200 0.0000 0.0000 | 1.21 | 5.839 | 27 |
| 137 | Cl 39 | −0.0100 −0.0173 0.0000 | 1.98 | 9.936 | 28 |
| 138 | Cl 39 | 0.0065 −0.0000 −0.0189 | 0.41 | 2.960 | 25 |
| 139 | Cr 41 | −0.0200 0.0000 0.0000 | 2.93 | 14.721 | 25 |
| 140 | Cr 41 | −0.0100 −0.0173 0.0000 | 2.85 | 14.723 | 29 |
| 141 | Cr 41 | 0.0065 −0.0000 −0.0189 | 2.66 | 13.200 | 29 |
| 142 | Cr 43 | −0.0200 0.0000 0.0000 | 2.91 | 14.835 | 30 |
| 143 | Cr 43 | −0.0100 −0.0173 0.0000 | 2.99 | 14.843 | 27 |
| 144 | Cr 43 | 0.0065 −0.0000 −0.0189 | 2.67 | 13.160 | 28 |
| 145 | Cr 45 | −0.0200 0.0000 0.0000 | 2.94 | 14.953 | 28 |
| 146 | Cr 45 | −0.0100 −0.0173 0.0000 | 2.84 | 14.751 | 30 |
| 147 | Cr 45 | 0.0065 −0.0000 −0.0189 | 2.69 | 13.365 | 27 |
| 148 | Cr 47 | −0.0200 0.0000 0.0000 | 2.94 | 14.914 | 26 |
| 149 | Cr 47 | −0.0100 −0.0173 0.0000 | 2.97 | 14.803 | 29 |
| 150 | Cr 47 | 0.0065 −0.0000 −0.0189 | 2.70 | 13.363 | 31 |
| 151 | Sn 49 | −0.0200 0.0000 0.0000 | 3.93 | 20.287 | 30 |
| 152 | Sn 49 | −0.0100 −0.0173 0.0000 | 3.87 | 19.229 | 31 |
| 153 | Sn 49 | 0.0065 −0.0000 −0.0189 | 4.06 | 20.043 | 27 |
| 154 | Sn 51 | −0.0200 0.0000 0.0000 | 4.03 | 20.315 | 40 |
| 155 | Sn 51 | −0.0100 −0.0173 0.0000 | 3.68 | 19.183 | 26 |
| 156 | Sn 51 | 0.0065 −0.0000 −0.0189 | 4.04 | 20.056 | 28 |

## The run that the report quotes

```
DAV:  34    -0.531716779331E+03   -0.10023E-06   -0.52786E-07   712   0.815E-03    0.539E-04
DAV:  35    -0.531716779374E+03   -0.42739E-07   -0.47114E-07   712   0.832E-03    0.569E-04
DAV:  36    -0.531716779345E+03    0.28245E-07   -0.42711E-07   688   0.730E-03    0.634E-04
DAV:  37    -0.531716779388E+03   -0.42557E-07   -0.38029E-07   688   0.746E-03    0.812E-04
DAV:  38    -0.531716779420E+03   -0.32000E-07   -0.33794E-07   684   0.654E-03    0.789E-04
DAV:  39    -0.531716779462E+03   -0.42077E-07   -0.30383E-07   688   0.665E-03    0.963E-04
DAV:  40    -0.531716779501E+03   -0.38948E-07   -0.27811E-07   680   0.587E-03
   1 F= -.53171678E+03 E0= -.53171678E+03  d E =-.194659E-16  mag=    24.0000
```

```
  FREE ENERGIE OF THE ION-ELECTRON SYSTEM (eV)
  ---------------------------------------------------
  free  energy   TOTEN  =      -531.71677950 eV

  energy  without entropy=     -531.71677950  energy(sigma->0) =     -531.71677950
 POSITION                                       TOTAL-FORCE (eV/Angst)
 -----------------------------------------------------------------------------------
      4.21671      4.09675     10.28598         0.000575      0.002623      0.005727
     10.13614      4.09585     10.27966         0.001978     -0.001877      0.006360
      5.25720      9.24492      1.35972         0.008484     -0.001672      0.001585
     11.17663      9.24402      1.35340        -0.095030      0.084128      0.092564
      6.90861      1.50353     10.24233        -0.001278      0.002044     -0.002554
      0.98918      1.50444     10.24865         0.000141     -0.002479     -0.003034
      2.30279      1.48285      1.36050         0.004279     -0.002402      0.004055
      8.22223      1.48195      1.35418         0.005645      0.002075      0.003477
      5.64678      9.73957      7.14548        -0.000379     -0.003619      0.006620
     11.56621      9.73867      7.13916        -0.000634     -0.002404      0.005447
      3.71391      2.77720      4.47839        -0.007423     -0.000567     -0.005361
      9.63334      2.77629      4.47207        -0.007608     -0.001186     -0.005330
      2.68541      0.96496      7.14965        -0.001575      0.003997      0.003818
      8.60485      0.96406      7.14333        -0.001143      0.004937      0.005503
      6.51657      4.59649      4.45979        -0.000115      0.003872     -0.002049
     12.43600      4.59559      4.45347        -0.001441      0.003797     -0.001460
      5.48145      2.77661      7.12957         0.008715     -0.001899      0.004777
     -0.43798      2.77751      7.13588         0.008620     -0.001482      0.004791
      6.50907      0.96316      4.45696         0.002430      0.004935     -0.007829
      0.58964      0.96406      4.46328         0.002738      0.003976     -0.006109
      2.52449      7.92774      7.13057         0.007839      0.000800      0.005181
      8.44392      7.92684      7.12425         0.008144     -0.000251      0.005784
      3.55657      6.10560      4.46182         0.000489     -0.004327     -0.001394
      9.47600      6.10470      4.45550        -0.000238     -0.002628     -0.002986
     12.59245      7.92454      4.46894        -0.006431      0.002245     -0.005128
      6.67302      7.92545      4.47525        -0.006823      0.001191     -0.005565
      5.64027      6.10578      7.14613         0.000871     -0.000962      0.003186
     11.55970      6.10488      7.13981         0.000134     -0.002616      0.001642
     15.38917      9.73784      4.44534         0.003323     -0.002882     -0.005237
      9.46973      9.73875      4.45166         0.002986     -0.004099     -0.006450
      2.67977      4.59763      7.14909         0.001794      0.003787      0.001989
      8.59920      4.59673      7.14277         0.000289      0.003977      0.002667
      7.16086      6.67614     10.28544        -0.104788     -0.089009     -0.080048
      1.24142      6.67704     10.29176         0.004992     -0.000092      0.011014
     13.86840      6.65166      1.31004        -0.101457      0.081118     -0.095181
      7.94897      6.65256      1.31636         0.005247     -0.002604     -0.009280
      3.93874      9.26395     10.24254         0.001443      0.000711     -0.004005
      9.85818      9.26305     10.23623        -0.100174     -0.080252      0.082336
      4.99995      4.07073      1.32031         0.002122     -0.001707     -0.008612
     10.91939      4.06983      1.31399         0.003591      0.002846     -0.008183
      1.63885      6.21288      5.80734        -0.000585     -0.004517     -0.001178
      7.55828      6.21198      5.80102        -0.000662     -0.003278     -0.001100
      4.59818      4.49073      5.80432        -0.005227      0.004447     -0.000507
     10.51761      4.48983      5.79800         0.000718      0.004455      0.001425
     13.47794      9.63850      5.79251        -0.003392     -0.004480      0.001713
      7.55851      9.63941      5.79883        -0.003370     -0.001717      0.001770
      4.59763      1.06336      5.80376        -0.001863      0.003442      0.003954
     -1.32180      1.06426      5.81007        -0.003328      0.003368      0.000039
      3.63481      2.77402     -0.00024        -0.009837      0.015014      0.000452
      9.55424      2.77312     -0.00656        -0.009820     -0.004122      0.000557
     12.48269      7.94930     -0.00955         0.404756     -0.007126      0.000101
      6.58326      7.95019     -0.00325        -0.017718     -0.007528      0.000043
 -----------------------------------------------------------------------------------
    total drift:                                0.000410     -0.017509      0.033749
```

## Frequencies at the wave vectors that the supercell holds, in THz

(0.500, 0.500, 0.500): 0.60 0.62 0.81 0.83 0.88 0.93 1.27 1.32 1.37 1.38 1.63 1.64 2.06 2.07 2.23 2.24 2.37 2.39 2.78 2.78 3.24 3.25 3.55 3.56 3.66 3.66 3.80 3.80 3.82 3.83 4.18 4.19 4.19 4.20 4.27 4.28 4.31 4.32 4.66 4.66 4.95 4.96 5.67 5.68 6.40 6.41 7.35 7.36 7.50 7.51 7.87 7.87 7.89 7.90 8.83 8.85 8.89 8.90 8.98 8.98 9.59 9.59 10.07 10.07 10.59 10.60 10.63 10.63 10.90 10.91 10.99 10.99 11.51 11.51 11.67 11.67 11.86 11.86

Further known sources of error: the electrons' incomplete convergence; the phonons' missing dipole–dipole term.
